# Phonons of S2 in DFT: CaAlSClO

Calculated with VASP (r²SCAN+rVV10) and phonopy.

## The displacements

| Run | Atom | Displacement (Å) | Energy above the undisplaced cell (meV) | Restoring force over displacement (eV/Å²) | Electronic steps |
| --- | --- | --- | --- | --- | --- |
| 1 | O 1 | 0.0200 0.0000 0.0000 | 4.94 | 25.224 | 11 |
| 2 | O 1 | −0.0042 0.0195 −0.0000 | 4.11 | 20.549 | 11 |
| 3 | O 1 | −0.0027 −0.0030 0.0196 | 3.17 | 16.458 | 11 |
| 4 | O 2 | 0.0200 0.0000 0.0000 | 4.71 | 23.911 | 10 |
| 5 | O 2 | −0.0042 0.0195 −0.0000 | 4.13 | 20.549 | 10 |
| 6 | O 2 | −0.0027 −0.0030 0.0196 | 1.92 | 9.081 | 11 |
| 7 | O 3 | 0.0200 0.0000 0.0000 | 3.68 | 18.619 | 10 |
| 8 | O 3 | −0.0042 0.0195 −0.0000 | 5.10 | 24.972 | 11 |
| 9 | O 3 | −0.0027 −0.0030 0.0196 | 3.30 | 15.648 | 11 |
| 10 | O 4 | 0.0200 0.0000 0.0000 | 3.61 | 18.097 | 11 |
| 11 | O 4 | −0.0042 0.0195 −0.0000 | 4.43 | 22.224 | 11 |
| 12 | O 4 | −0.0027 −0.0030 0.0196 | 2.00 | 10.059 | 11 |
| 13 | O 5 | 0.0200 0.0000 0.0000 | 4.81 | 24.249 | 11 |
| 14 | O 5 | −0.0042 0.0195 −0.0000 | 4.17 | 20.787 | 10 |
| 15 | O 5 | −0.0027 −0.0030 0.0196 | 3.22 | 16.294 | 11 |
| 16 | O 6 | 0.0200 0.0000 0.0000 | 5.05 | 25.469 | 10 |
| 17 | O 6 | −0.0042 0.0195 −0.0000 | 4.16 | 21.188 | 11 |
| 18 | O 6 | −0.0027 −0.0030 0.0196 | 1.87 | 9.139 | 11 |
| 19 | O 7 | 0.0200 0.0000 0.0000 | 4.31 | 21.768 | 10 |
| 20 | O 7 | −0.0042 0.0195 −0.0000 | 5.06 | 24.972 | 11 |
| 21 | O 7 | −0.0027 −0.0030 0.0196 | 3.37 | 15.997 | 11 |
| 22 | O 8 | 0.0200 0.0000 0.0000 | 3.49 | 17.970 | 11 |
| 23 | O 8 | −0.0042 0.0195 −0.0000 | 4.58 | 22.856 | 11 |
| 24 | O 8 | −0.0027 −0.0030 0.0196 | 1.97 | 10.256 | 11 |
| 25 | O 9 | 0.0200 0.0000 0.0000 | 4.68 | 24.011 | 10 |
| 26 | O 9 | −0.0042 0.0195 −0.0000 | 3.71 | 18.582 | 10 |
| 27 | O 9 | −0.0027 −0.0030 0.0196 | 3.05 | 16.066 | 11 |
| 28 | O 10 | 0.0200 0.0000 0.0000 | 4.54 | 23.004 | 10 |
| 29 | O 10 | −0.0042 0.0195 −0.0000 | 3.68 | 18.290 | 11 |
| 30 | O 10 | −0.0027 −0.0030 0.0196 | 2.07 | 9.968 | 11 |
| 31 | O 11 | 0.0200 0.0000 0.0000 | 3.40 | 17.526 | 10 |
| 32 | O 11 | −0.0042 0.0195 −0.0000 | 4.78 | 23.762 | 11 |
| 33 | O 11 | −0.0027 −0.0030 0.0196 | 3.04 | 14.378 | 11 |
| 34 | O 12 | 0.0200 0.0000 0.0000 | 4.33 | 22.331 | 10 |
| 35 | O 12 | −0.0042 0.0195 −0.0000 | 5.39 | 26.489 | 11 |
| 36 | O 12 | −0.0027 −0.0030 0.0196 | 1.79 | 9.556 | 11 |
| 37 | Al 13 | 0.0200 0.0000 0.0000 | 4.23 | 20.713 | 10 |
| 38 | Al 13 | −0.0042 0.0195 −0.0000 | 4.63 | 23.486 | 11 |
| 39 | Al 13 | −0.0027 −0.0030 0.0196 | 4.38 | 21.490 | 10 |
| 40 | Al 14 | 0.0200 0.0000 0.0000 | 4.70 | 23.294 | 10 |
| 41 | Al 14 | −0.0042 0.0195 −0.0000 | 4.32 | 20.998 | 11 |
| 42 | Al 14 | −0.0027 −0.0030 0.0196 | 4.52 | 23.027 | 11 |
| 43 | Al 15 | 0.0200 0.0000 0.0000 | 4.26 | 21.264 | 11 |
| 44 | Al 15 | −0.0042 0.0195 −0.0000 | 4.07 | 20.168 | 11 |
| 45 | Al 15 | −0.0027 −0.0030 0.0196 | 4.14 | 20.670 | 11 |
| 46 | Al 16 | 0.0200 0.0000 0.0000 | 4.18 | 20.322 | 11 |
| 47 | Al 16 | −0.0042 0.0195 −0.0000 | 4.08 | 20.351 | 10 |
| 48 | Al 16 | −0.0027 −0.0030 0.0196 | 4.04 | 20.410 | 11 |
| 49 | Al 17 | 0.0200 0.0000 0.0000 | 4.52 | 21.835 | 10 |
| 50 | Al 17 | −0.0042 0.0195 −0.0000 | 5.07 | 24.673 | 11 |
| 51 | Al 17 | −0.0027 −0.0030 0.0196 | 4.09 | 20.016 | 10 |
| 52 | Al 18 | 0.0200 0.0000 0.0000 | 4.55 | 22.402 | 11 |
| 53 | Al 18 | −0.0042 0.0195 −0.0000 | 4.68 | 23.321 | 10 |
| 54 | Al 18 | −0.0027 −0.0030 0.0196 | 4.24 | 21.276 | 11 |
| 55 | Al 19 | 0.0200 0.0000 0.0000 | 5.18 | 25.520 | 10 |
| 56 | Al 19 | −0.0042 0.0195 −0.0000 | 4.78 | 23.837 | 11 |
| 57 | Al 19 | −0.0027 −0.0030 0.0196 | 4.54 | 22.598 | 10 |
| 58 | Al 20 | 0.0200 0.0000 0.0000 | 3.67 | 17.918 | 10 |
| 59 | Al 20 | −0.0042 0.0195 −0.0000 | 4.43 | 22.257 | 10 |
| 60 | Al 20 | −0.0027 −0.0030 0.0196 | 3.97 | 19.731 | 11 |
| 61 | Al 21 | 0.0200 0.0000 0.0000 | 4.10 | 19.935 | 11 |
| 62 | Al 21 | −0.0042 0.0195 −0.0000 | 4.80 | 23.898 | 10 |
| 63 | Al 21 | −0.0027 −0.0030 0.0196 | 4.55 | 22.867 | 11 |
| 64 | Al 22 | 0.0200 0.0000 0.0000 | 4.98 | 25.052 | 10 |
| 65 | Al 22 | −0.0042 0.0195 −0.0000 | 4.54 | 23.229 | 11 |
| 66 | Al 22 | −0.0027 −0.0030 0.0196 | 3.95 | 20.084 | 11 |
| 67 | Al 23 | 0.0200 0.0000 0.0000 | 4.26 | 20.882 | 10 |
| 68 | Al 23 | −0.0042 0.0195 −0.0000 | 4.29 | 21.197 | 10 |
| 69 | Al 23 | −0.0027 −0.0030 0.0196 | 4.54 | 23.029 | 11 |
| 70 | Al 24 | 0.0200 0.0000 0.0000 | 4.55 | 21.904 | 11 |
| 71 | Al 24 | −0.0042 0.0195 −0.0000 | 5.27 | 26.240 | 11 |
| 72 | Al 24 | −0.0027 −0.0030 0.0196 | 4.67 | 23.074 | 11 |
| 73 | S 25 | 0.0200 0.0000 0.0000 | 1.39 | 6.127 | 11 |
| 74 | S 25 | −0.0042 0.0195 −0.0000 | 0.97 | 4.913 | 11 |
| 75 | S 25 | −0.0027 −0.0030 0.0196 | 2.74 | 13.839 | 10 |
| 76 | S 26 | 0.0200 0.0000 0.0000 | 0.99 | 5.769 | 11 |
| 77 | S 26 | −0.0042 0.0195 −0.0000 | 1.12 | 5.753 | 11 |
| 78 | S 26 | −0.0027 −0.0030 0.0196 | 2.56 | 12.665 | 11 |
| 79 | S 27 | 0.0200 0.0000 0.0000 | 1.13 | 5.673 | 11 |
| 80 | S 27 | −0.0042 0.0195 −0.0000 | 0.81 | 5.924 | 11 |
| 81 | S 27 | −0.0027 −0.0030 0.0196 | 2.99 | 15.651 | 10 |
| 82 | S 28 | 0.0200 0.0000 0.0000 | 1.44 | 6.396 | 11 |
| 83 | S 28 | −0.0042 0.0195 −0.0000 | 1.33 | 5.222 | 10 |
| 84 | S 28 | −0.0027 −0.0030 0.0196 | 2.92 | 13.827 | 11 |
| 85 | S 29 | 0.0200 0.0000 0.0000 | 1.31 | 6.498 | 11 |
| 86 | S 29 | −0.0042 0.0195 −0.0000 | 0.81 | 4.059 | 10 |
| 87 | S 29 | −0.0027 −0.0030 0.0196 | 3.03 | 15.308 | 11 |
| 88 | S 30 | 0.0200 0.0000 0.0000 | 0.99 | 4.817 | 11 |
| 89 | S 30 | −0.0042 0.0195 −0.0000 | 1.61 | 8.810 | 11 |
| 90 | S 30 | −0.0027 −0.0030 0.0196 | 2.30 | 13.554 | 11 |
| 91 | S 31 | 0.0200 0.0000 0.0000 | 1.01 | 4.093 | 11 |
| 92 | S 31 | −0.0042 0.0195 −0.0000 | 1.30 | 5.192 | 11 |
| 93 | S 31 | −0.0027 −0.0030 0.0196 | 2.42 | 12.938 | 11 |
| 94 | S 32 | 0.0200 0.0000 0.0000 | 1.61 | 6.861 | 11 |
| 95 | S 32 | −0.0042 0.0195 −0.0000 | 1.19 | 5.131 | 11 |
| 96 | S 32 | −0.0027 −0.0030 0.0196 | 3.05 | 16.594 | 11 |
| 97 | S 33 | 0.0200 0.0000 0.0000 | 1.49 | 7.808 | 10 |
| 98 | S 33 | −0.0042 0.0195 −0.0000 | 1.39 | 6.929 | 11 |
| 99 | S 33 | −0.0027 −0.0030 0.0196 | 3.11 | 13.714 | 10 |
| 100 | S 34 | 0.0200 0.0000 0.0000 | 1.00 | 4.946 | 10 |
| 101 | S 34 | −0.0042 0.0195 −0.0000 | 0.81 | 4.149 | 11 |
| 102 | S 34 | −0.0027 −0.0030 0.0196 | 2.87 | 14.282 | 11 |
| 103 | S 35 | 0.0200 0.0000 0.0000 | 1.04 | 6.149 | 11 |
| 104 | S 35 | −0.0042 0.0195 −0.0000 | 0.95 | 5.799 | 11 |
| 105 | S 35 | −0.0027 −0.0030 0.0196 | 4.06 | 19.553 | 10 |
| 106 | S 36 | 0.0200 0.0000 0.0000 | 0.83 | 4.987 | 11 |
| 107 | S 36 | −0.0042 0.0195 −0.0000 | 0.60 | 3.692 | 11 |
| 108 | S 36 | −0.0027 −0.0030 0.0196 | 2.99 | 14.038 | 11 |
| 109 | Cl 37 | 0.0200 0.0000 0.0000 | 0.67 | 3.795 | 11 |
| 110 | Cl 37 | −0.0042 0.0195 −0.0000 | 0.48 | 2.343 | 10 |
| 111 | Cl 37 | −0.0027 −0.0030 0.0196 | 0.96 | 4.709 | 10 |
| 112 | Cl 38 | 0.0200 0.0000 0.0000 | 0.44 | 2.713 | 11 |
| 113 | Cl 38 | −0.0042 0.0195 −0.0000 | 0.68 | 3.462 | 10 |
| 114 | Cl 38 | −0.0027 −0.0030 0.0196 | 0.88 | 4.400 | 11 |
| 115 | Cl 39 | 0.0200 0.0000 0.0000 | 0.84 | 3.731 | 10 |
| 116 | Cl 39 | −0.0042 0.0195 −0.0000 | 0.48 | 2.420 | 11 |
| 117 | Cl 39 | −0.0027 −0.0030 0.0196 | 0.89 | 4.559 | 10 |
| 118 | Cl 40 | 0.0200 0.0000 0.0000 | 0.40 | 2.442 | 11 |
| 119 | Cl 40 | −0.0042 0.0195 −0.0000 | 0.94 | 5.099 | 10 |
| 120 | Cl 40 | −0.0027 −0.0030 0.0196 | 0.83 | 3.691 | 11 |
| 121 | Cl 41 | 0.0200 0.0000 0.0000 | 0.65 | 2.746 | 10 |
| 122 | Cl 41 | −0.0042 0.0195 −0.0000 | 0.71 | 3.464 | 10 |
| 123 | Cl 41 | −0.0027 −0.0030 0.0196 | 0.85 | 4.341 | 10 |
| 124 | Cl 42 | 0.0200 0.0000 0.0000 | 0.59 | 2.489 | 10 |
| 125 | Cl 42 | −0.0042 0.0195 −0.0000 | 1.07 | 5.016 | 10 |
| 126 | Cl 42 | −0.0027 −0.0030 0.0196 | 0.65 | 3.679 | 10 |
| 127 | Cl 43 | 0.0200 0.0000 0.0000 | 0.69 | 3.436 | 10 |
| 128 | Cl 43 | −0.0042 0.0195 −0.0000 | 0.29 | 1.564 | 10 |
| 129 | Cl 43 | −0.0027 −0.0030 0.0196 | 0.70 | 3.649 | 11 |
| 130 | Cl 44 | 0.0200 0.0000 0.0000 | 0.48 | 2.603 | 11 |
| 131 | Cl 44 | −0.0042 0.0195 −0.0000 | 0.77 | 3.697 | 11 |
| 132 | Cl 44 | −0.0027 −0.0030 0.0196 | 0.57 | 2.965 | 11 |
| 133 | Cl 45 | 0.0200 0.0000 0.0000 | 0.56 | 2.567 | 10 |
| 134 | Cl 45 | −0.0042 0.0195 −0.0000 | 0.70 | 3.661 | 11 |
| 135 | Cl 45 | −0.0027 −0.0030 0.0196 | 0.63 | 3.128 | 10 |
| 136 | Cl 46 | 0.0200 0.0000 0.0000 | 0.70 | 3.551 | 10 |
| 137 | Cl 46 | −0.0042 0.0195 −0.0000 | 0.31 | 1.601 | 10 |
| 138 | Cl 46 | −0.0027 −0.0030 0.0196 | 0.75 | 3.544 | 10 |
| 139 | Cl 47 | 0.0200 0.0000 0.0000 | 0.69 | 3.605 | 10 |
| 140 | Cl 47 | −0.0042 0.0195 −0.0000 | 0.43 | 2.269 | 10 |
| 141 | Cl 47 | −0.0027 −0.0030 0.0196 | 0.60 | 2.839 | 11 |
| 142 | Cl 48 | 0.0200 0.0000 0.0000 | 0.81 | 3.842 | 11 |
| 143 | Cl 48 | −0.0042 0.0195 −0.0000 | 0.48 | 2.260 | 10 |
| 144 | Cl 48 | −0.0027 −0.0030 0.0196 | 0.52 | 2.822 | 10 |
| 145 | Ca 49 | 0.0200 0.0000 0.0000 | 1.15 | 5.799 | 11 |
| 146 | Ca 49 | −0.0042 0.0195 −0.0000 | 0.78 | 3.899 | 10 |
| 147 | Ca 49 | −0.0027 −0.0030 0.0196 | 0.85 | 5.010 | 10 |
| 148 | Ca 50 | 0.0200 0.0000 0.0000 | 1.17 | 5.788 | 11 |
| 149 | Ca 50 | −0.0042 0.0195 −0.0000 | 1.58 | 6.895 | 10 |
| 150 | Ca 50 | −0.0027 −0.0030 0.0196 | 0.75 | 4.749 | 11 |
| 151 | Ca 51 | 0.0200 0.0000 0.0000 | 1.09 | 5.421 | 11 |
| 152 | Ca 51 | −0.0042 0.0195 −0.0000 | 1.09 | 5.462 | 10 |
| 153 | Ca 51 | −0.0027 −0.0030 0.0196 | 1.39 | 6.865 | 11 |
| 154 | Ca 52 | 0.0200 0.0000 0.0000 | 1.09 | 5.535 | 10 |
| 155 | Ca 52 | −0.0042 0.0195 −0.0000 | 1.10 | 5.510 | 11 |
| 156 | Ca 52 | −0.0027 −0.0030 0.0196 | 1.38 | 6.969 | 11 |
| 157 | Ca 53 | 0.0200 0.0000 0.0000 | 1.13 | 6.051 | 11 |
| 158 | Ca 53 | −0.0042 0.0195 −0.0000 | 1.50 | 7.196 | 11 |
| 159 | Ca 53 | −0.0027 −0.0030 0.0196 | 1.25 | 5.845 | 10 |
| 160 | Ca 54 | 0.0200 0.0000 0.0000 | 0.90 | 4.759 | 11 |
| 161 | Ca 54 | −0.0042 0.0195 −0.0000 | 1.11 | 5.246 | 10 |
| 162 | Ca 54 | −0.0027 −0.0030 0.0196 | 0.93 | 4.592 | 10 |
| 163 | Ca 55 | 0.0200 0.0000 0.0000 | 1.56 | 7.454 | 11 |
| 164 | Ca 55 | −0.0042 0.0195 −0.0000 | 0.86 | 4.759 | 10 |
| 165 | Ca 55 | −0.0027 −0.0030 0.0196 | 0.68 | 4.219 | 10 |
| 166 | Ca 56 | 0.0200 0.0000 0.0000 | 1.16 | 5.785 | 10 |
| 167 | Ca 56 | −0.0042 0.0195 −0.0000 | 0.79 | 3.926 | 10 |
| 168 | Ca 56 | −0.0027 −0.0030 0.0196 | 1.14 | 4.925 | 11 |
| 169 | Ca 57 | 0.0200 0.0000 0.0000 | 1.00 | 4.691 | 10 |
| 170 | Ca 57 | −0.0042 0.0195 −0.0000 | 0.99 | 5.121 | 11 |
| 171 | Ca 57 | −0.0027 −0.0030 0.0196 | 0.89 | 4.726 | 10 |
| 172 | Ca 58 | 0.0200 0.0000 0.0000 | 1.14 | 5.520 | 11 |
| 173 | Ca 58 | −0.0042 0.0195 −0.0000 | 1.47 | 7.643 | 11 |
| 174 | Ca 58 | −0.0027 −0.0030 0.0196 | 1.18 | 5.846 | 11 |
| 175 | Ca 59 | 0.0200 0.0000 0.0000 | 1.05 | 5.617 | 11 |
| 176 | Ca 59 | −0.0042 0.0195 −0.0000 | 1.08 | 6.483 | 11 |
| 177 | Ca 59 | −0.0027 −0.0030 0.0196 | 1.21 | 4.767 | 11 |
| 178 | Ca 60 | 0.0200 0.0000 0.0000 | 1.46 | 7.529 | 10 |
| 179 | Ca 60 | −0.0042 0.0195 −0.0000 | 1.05 | 4.783 | 10 |
| 180 | Ca 60 | −0.0027 −0.0030 0.0196 | 1.03 | 4.276 | 11 |
| 181 | O 1 | −0.0200 −0.0000 −0.0000 | 5.00 | 24.335 | 10 |
| 182 | O 1 | 0.0042 −0.0195 0.0000 | 4.05 | 20.125 | 11 |
| 183 | O 1 | 0.0027 0.0030 −0.0196 | 3.27 | 15.679 | 11 |
| 184 | O 2 | −0.0200 −0.0000 −0.0000 | 4.75 | 23.262 | 10 |
| 185 | O 2 | 0.0042 −0.0195 0.0000 | 4.02 | 20.143 | 11 |
| 186 | O 2 | 0.0027 0.0030 −0.0196 | 1.75 | 9.220 | 11 |
| 187 | O 3 | −0.0200 −0.0000 −0.0000 | 3.71 | 18.248 | 11 |
| 188 | O 3 | 0.0042 −0.0195 0.0000 | 4.79 | 24.362 | 11 |
| 189 | O 3 | 0.0027 0.0030 −0.0196 | 3.12 | 16.431 | 10 |
| 190 | O 4 | −0.0200 −0.0000 −0.0000 | 3.52 | 17.534 | 11 |
| 191 | O 4 | 0.0042 −0.0195 0.0000 | 4.41 | 21.900 | 10 |
| 192 | O 4 | 0.0027 0.0030 −0.0196 | 2.01 | 9.940 | 11 |
| 193 | O 5 | −0.0200 −0.0000 −0.0000 | 4.81 | 23.798 | 10 |
| 194 | O 5 | 0.0042 −0.0195 0.0000 | 4.14 | 20.622 | 10 |
| 195 | O 5 | 0.0027 0.0030 −0.0196 | 3.19 | 15.712 | 10 |
| 196 | O 6 | −0.0200 −0.0000 −0.0000 | 4.97 | 24.477 | 11 |
| 197 | O 6 | 0.0042 −0.0195 0.0000 | 4.35 | 21.252 | 10 |
| 198 | O 6 | 0.0027 0.0030 −0.0196 | 1.80 | 9.172 | 10 |
| 199 | O 7 | −0.0200 −0.0000 −0.0000 | 4.24 | 20.832 | 10 |
| 200 | O 7 | 0.0042 −0.0195 0.0000 | 4.84 | 24.401 | 11 |
| 201 | O 7 | 0.0027 0.0030 −0.0196 | 3.11 | 16.329 | 11 |
| 202 | O 8 | −0.0200 −0.0000 −0.0000 | 3.61 | 17.510 | 11 |
| 203 | O 8 | 0.0042 −0.0195 0.0000 | 4.50 | 22.468 | 11 |
| 204 | O 8 | 0.0027 0.0030 −0.0196 | 2.12 | 10.089 | 11 |
| 205 | O 9 | −0.0200 −0.0000 −0.0000 | 4.74 | 22.978 | 11 |
| 206 | O 9 | 0.0042 −0.0195 0.0000 | 3.69 | 18.354 | 10 |
| 207 | O 9 | 0.0027 0.0030 −0.0196 | 3.28 | 15.553 | 10 |
| 208 | O 10 | −0.0200 −0.0000 −0.0000 | 4.51 | 22.203 | 11 |
| 209 | O 10 | 0.0042 −0.0195 0.0000 | 3.61 | 18.151 | 10 |
| 210 | O 10 | 0.0027 0.0030 −0.0196 | 1.95 | 10.119 | 11 |
| 211 | O 11 | −0.0200 −0.0000 −0.0000 | 3.54 | 17.110 | 11 |
| 212 | O 11 | 0.0042 −0.0195 0.0000 | 4.67 | 23.372 | 10 |
| 213 | O 11 | 0.0027 0.0030 −0.0196 | 2.83 | 14.937 | 11 |
| 214 | O 12 | −0.0200 −0.0000 −0.0000 | 4.47 | 21.497 | 10 |
| 215 | O 12 | 0.0042 −0.0195 0.0000 | 5.13 | 25.991 | 11 |
| 216 | O 12 | 0.0027 0.0030 −0.0196 | 2.02 | 9.553 | 10 |
| 217 | Al 13 | −0.0200 −0.0000 −0.0000 | 4.28 | 21.802 | 11 |
| 218 | Al 13 | 0.0042 −0.0195 0.0000 | 4.98 | 24.509 | 11 |
| 219 | Al 13 | 0.0027 0.0030 −0.0196 | 4.14 | 21.101 | 11 |
| 220 | Al 14 | −0.0200 −0.0000 −0.0000 | 4.75 | 23.871 | 10 |
| 221 | Al 14 | 0.0042 −0.0195 0.0000 | 4.07 | 20.918 | 11 |
| 222 | Al 14 | 0.0027 0.0030 −0.0196 | 4.82 | 23.567 | 11 |
| 223 | Al 15 | −0.0200 −0.0000 −0.0000 | 4.25 | 21.239 | 10 |
| 224 | Al 15 | 0.0042 −0.0195 0.0000 | 3.97 | 19.969 | 11 |
| 225 | Al 15 | 0.0027 0.0030 −0.0196 | 3.94 | 19.717 | 11 |
| 226 | Al 16 | −0.0200 −0.0000 −0.0000 | 4.25 | 21.788 | 11 |
| 227 | Al 16 | 0.0042 −0.0195 0.0000 | 4.20 | 21.031 | 11 |
| 228 | Al 16 | 0.0027 0.0030 −0.0196 | 4.35 | 21.523 | 10 |
| 229 | Al 17 | −0.0200 −0.0000 −0.0000 | 4.53 | 23.318 | 11 |
| 230 | Al 17 | 0.0042 −0.0195 0.0000 | 4.99 | 25.567 | 11 |
| 231 | Al 17 | 0.0027 0.0030 −0.0196 | 3.96 | 20.233 | 11 |
| 232 | Al 18 | −0.0200 −0.0000 −0.0000 | 4.41 | 22.298 | 10 |
| 233 | Al 18 | 0.0042 −0.0195 0.0000 | 4.70 | 23.503 | 10 |
| 234 | Al 18 | 0.0027 0.0030 −0.0196 | 4.36 | 21.658 | 10 |
| 235 | Al 19 | −0.0200 −0.0000 −0.0000 | 5.13 | 25.901 | 11 |
| 236 | Al 19 | 0.0042 −0.0195 0.0000 | 4.80 | 23.961 | 10 |
| 237 | Al 19 | 0.0027 0.0030 −0.0196 | 4.30 | 21.555 | 11 |
| 238 | Al 20 | −0.0200 −0.0000 −0.0000 | 3.72 | 18.998 | 10 |
| 239 | Al 20 | 0.0042 −0.0195 0.0000 | 4.63 | 23.012 | 11 |
| 240 | Al 20 | 0.0027 0.0030 −0.0196 | 4.08 | 20.480 | 11 |
| 241 | Al 21 | −0.0200 −0.0000 −0.0000 | 4.13 | 21.141 | 11 |
| 242 | Al 21 | 0.0042 −0.0195 0.0000 | 4.92 | 24.625 | 11 |
| 243 | Al 21 | 0.0027 0.0030 −0.0196 | 4.56 | 22.588 | 11 |
| 244 | Al 22 | −0.0200 −0.0000 −0.0000 | 5.03 | 24.879 | 11 |
| 245 | Al 22 | 0.0042 −0.0195 0.0000 | 4.73 | 23.055 | 11 |
| 246 | Al 22 | 0.0027 0.0030 −0.0196 | 4.05 | 19.861 | 11 |
| 247 | Al 23 | −0.0200 −0.0000 −0.0000 | 4.12 | 20.999 | 10 |
| 248 | Al 23 | 0.0042 −0.0195 0.0000 | 4.17 | 21.057 | 11 |
| 249 | Al 23 | 0.0027 0.0030 −0.0196 | 4.46 | 21.947 | 11 |
| 250 | Al 24 | −0.0200 −0.0000 −0.0000 | 4.50 | 23.255 | 11 |
| 251 | Al 24 | 0.0042 −0.0195 0.0000 | 5.40 | 26.998 | 11 |
| 252 | Al 24 | 0.0027 0.0030 −0.0196 | 4.83 | 24.413 | 11 |
| 253 | S 25 | −0.0200 −0.0000 −0.0000 | 1.07 | 6.142 | 11 |
| 254 | S 25 | 0.0042 −0.0195 0.0000 | 1.02 | 5.005 | 11 |
| 255 | S 25 | 0.0027 0.0030 −0.0196 | 2.61 | 12.921 | 11 |
| 256 | S 26 | −0.0200 −0.0000 −0.0000 | 1.33 | 5.825 | 11 |
| 257 | S 26 | 0.0042 −0.0195 0.0000 | 1.14 | 5.580 | 10 |
| 258 | S 26 | 0.0027 0.0030 −0.0196 | 2.68 | 13.519 | 10 |
| 259 | S 27 | −0.0200 −0.0000 −0.0000 | 1.12 | 5.612 | 11 |
| 260 | S 27 | 0.0042 −0.0195 0.0000 | 1.56 | 5.944 | 10 |
| 261 | S 27 | 0.0027 0.0030 −0.0196 | 3.06 | 14.614 | 11 |
| 262 | S 28 | −0.0200 −0.0000 −0.0000 | 1.13 | 6.458 | 11 |
| 263 | S 28 | 0.0042 −0.0195 0.0000 | 0.75 | 5.133 | 11 |
| 264 | S 28 | 0.0027 0.0030 −0.0196 | 2.80 | 14.744 | 10 |
| 265 | S 29 | −0.0200 −0.0000 −0.0000 | 1.31 | 6.575 | 11 |
| 266 | S 29 | 0.0042 −0.0195 0.0000 | 0.79 | 3.932 | 11 |
| 267 | S 29 | 0.0027 0.0030 −0.0196 | 2.96 | 14.605 | 11 |
| 268 | S 30 | −0.0200 −0.0000 −0.0000 | 0.93 | 4.799 | 10 |
| 269 | S 30 | 0.0042 −0.0195 0.0000 | 1.94 | 8.918 | 11 |
| 270 | S 30 | 0.0027 0.0030 −0.0196 | 3.21 | 13.994 | 10 |
| 271 | S 31 | −0.0200 −0.0000 −0.0000 | 0.63 | 4.081 | 10 |
| 272 | S 31 | 0.0042 −0.0195 0.0000 | 0.77 | 5.111 | 11 |
| 273 | S 31 | 0.0027 0.0030 −0.0196 | 2.58 | 12.094 | 11 |
| 274 | S 32 | −0.0200 −0.0000 −0.0000 | 1.14 | 6.920 | 10 |
| 275 | S 32 | 0.0042 −0.0195 0.0000 | 0.88 | 5.212 | 10 |
| 276 | S 32 | 0.0027 0.0030 −0.0196 | 3.78 | 17.554 | 10 |
| 277 | S 33 | −0.0200 −0.0000 −0.0000 | 1.61 | 7.680 | 10 |
| 278 | S 33 | 0.0042 −0.0195 0.0000 | 1.36 | 6.837 | 10 |
| 279 | S 33 | 0.0027 0.0030 −0.0196 | 2.29 | 13.293 | 11 |
| 280 | S 34 | −0.0200 −0.0000 −0.0000 | 0.97 | 4.912 | 10 |
| 281 | S 34 | 0.0042 −0.0195 0.0000 | 0.85 | 4.179 | 11 |
| 282 | S 34 | 0.0027 0.0030 −0.0196 | 2.98 | 14.967 | 11 |
| 283 | S 35 | −0.0200 −0.0000 −0.0000 | 1.42 | 6.125 | 11 |
| 284 | S 35 | 0.0042 −0.0195 0.0000 | 1.33 | 5.606 | 11 |
| 285 | S 35 | 0.0027 0.0030 −0.0196 | 3.52 | 18.339 | 11 |
| 286 | S 36 | −0.0200 −0.0000 −0.0000 | 1.18 | 5.088 | 11 |
| 287 | S 36 | 0.0042 −0.0195 0.0000 | 0.89 | 3.773 | 11 |
| 288 | S 36 | 0.0027 0.0030 −0.0196 | 2.84 | 15.125 | 10 |
| 289 | Cl 37 | −0.0200 −0.0000 −0.0000 | 0.85 | 3.781 | 11 |
| 290 | Cl 37 | 0.0042 −0.0195 0.0000 | 0.46 | 2.370 | 10 |
| 291 | Cl 37 | 0.0027 0.0030 −0.0196 | 0.90 | 4.584 | 11 |
| 292 | Cl 38 | −0.0200 −0.0000 −0.0000 | 0.64 | 2.689 | 10 |
| 293 | Cl 38 | 0.0042 −0.0195 0.0000 | 0.73 | 3.579 | 10 |
| 294 | Cl 38 | 0.0027 0.0030 −0.0196 | 0.88 | 4.414 | 10 |
| 295 | Cl 39 | −0.0200 −0.0000 −0.0000 | 0.65 | 3.726 | 11 |
| 296 | Cl 39 | 0.0042 −0.0195 0.0000 | 0.48 | 2.372 | 11 |
| 297 | Cl 39 | 0.0027 0.0030 −0.0196 | 0.96 | 4.686 | 11 |
| 298 | Cl 40 | −0.0200 −0.0000 −0.0000 | 0.58 | 2.469 | 10 |
| 299 | Cl 40 | 0.0042 −0.0195 0.0000 | 1.10 | 5.133 | 10 |
| 300 | Cl 40 | 0.0027 0.0030 −0.0196 | 0.64 | 3.676 | 11 |
| 301 | Cl 41 | −0.0200 −0.0000 −0.0000 | 0.45 | 2.759 | 11 |
| 302 | Cl 41 | 0.0042 −0.0195 0.0000 | 0.66 | 3.367 | 10 |
| 303 | Cl 41 | 0.0027 0.0030 −0.0196 | 0.89 | 4.365 | 11 |
| 304 | Cl 42 | −0.0200 −0.0000 −0.0000 | 0.40 | 2.424 | 10 |
| 305 | Cl 42 | 0.0042 −0.0195 0.0000 | 0.93 | 5.002 | 11 |
| 306 | Cl 42 | 0.0027 0.0030 −0.0196 | 0.84 | 3.740 | 11 |
| 307 | Cl 43 | −0.0200 −0.0000 −0.0000 | 0.70 | 3.529 | 10 |
| 308 | Cl 43 | 0.0042 −0.0195 0.0000 | 0.34 | 1.569 | 11 |
| 309 | Cl 43 | 0.0027 0.0030 −0.0196 | 0.74 | 3.564 | 11 |
| 310 | Cl 44 | −0.0200 −0.0000 −0.0000 | 0.56 | 2.584 | 11 |
| 311 | Cl 44 | 0.0042 −0.0195 0.0000 | 0.70 | 3.663 | 11 |
| 312 | Cl 44 | 0.0027 0.0030 −0.0196 | 0.63 | 3.045 | 10 |
| 313 | Cl 45 | −0.0200 −0.0000 −0.0000 | 0.48 | 2.588 | 10 |
| 314 | Cl 45 | 0.0042 −0.0195 0.0000 | 0.77 | 3.684 | 10 |
| 315 | Cl 45 | 0.0027 0.0030 −0.0196 | 0.60 | 3.050 | 11 |
| 316 | Cl 46 | −0.0200 −0.0000 −0.0000 | 0.71 | 3.472 | 10 |
| 317 | Cl 46 | 0.0042 −0.0195 0.0000 | 0.33 | 1.592 | 11 |
| 318 | Cl 46 | 0.0027 0.0030 −0.0196 | 0.70 | 3.686 | 10 |
| 319 | Cl 47 | −0.0200 −0.0000 −0.0000 | 0.76 | 3.624 | 11 |
| 320 | Cl 47 | 0.0042 −0.0195 0.0000 | 0.49 | 2.344 | 11 |
| 321 | Cl 47 | 0.0027 0.0030 −0.0196 | 0.52 | 2.778 | 10 |
| 322 | Cl 48 | −0.0200 −0.0000 −0.0000 | 0.72 | 3.797 | 11 |
| 323 | Cl 48 | 0.0042 −0.0195 0.0000 | 0.42 | 2.210 | 11 |
| 324 | Cl 48 | 0.0027 0.0030 −0.0196 | 0.63 | 2.880 | 10 |
| 325 | Ca 49 | −0.0200 −0.0000 −0.0000 | 1.18 | 5.826 | 11 |
| 326 | Ca 49 | 0.0042 −0.0195 0.0000 | 0.77 | 3.869 | 11 |
| 327 | Ca 49 | 0.0027 0.0030 −0.0196 | 1.17 | 5.081 | 11 |
| 328 | Ca 50 | −0.0200 −0.0000 −0.0000 | 1.15 | 5.822 | 11 |
| 329 | Ca 50 | 0.0042 −0.0195 0.0000 | 1.19 | 6.947 | 10 |
| 330 | Ca 50 | 0.0027 0.0030 −0.0196 | 1.16 | 4.826 | 10 |
| 331 | Ca 51 | −0.0200 −0.0000 −0.0000 | 1.10 | 5.486 | 10 |
| 332 | Ca 51 | 0.0042 −0.0195 0.0000 | 1.11 | 5.517 | 11 |
| 333 | Ca 51 | 0.0027 0.0030 −0.0196 | 1.36 | 6.908 | 10 |
| 334 | Ca 52 | −0.0200 −0.0000 −0.0000 | 1.11 | 5.458 | 10 |
| 335 | Ca 52 | 0.0042 −0.0195 0.0000 | 1.10 | 5.460 | 11 |
| 336 | Ca 52 | 0.0027 0.0030 −0.0196 | 1.40 | 6.929 | 10 |
| 337 | Ca 53 | −0.0200 −0.0000 −0.0000 | 1.29 | 6.002 | 11 |
| 338 | Ca 53 | 0.0042 −0.0195 0.0000 | 1.38 | 7.187 | 10 |
| 339 | Ca 53 | 0.0027 0.0030 −0.0196 | 1.06 | 5.729 | 11 |
| 340 | Ca 54 | −0.0200 −0.0000 −0.0000 | 1.01 | 4.779 | 10 |
| 341 | Ca 54 | 0.0042 −0.0195 0.0000 | 1.00 | 5.307 | 10 |
| 342 | Ca 54 | 0.0027 0.0030 −0.0196 | 0.91 | 4.616 | 10 |
| 343 | Ca 55 | −0.0200 −0.0000 −0.0000 | 1.42 | 7.484 | 11 |
| 344 | Ca 55 | 0.0042 −0.0195 0.0000 | 1.05 | 4.800 | 10 |
| 345 | Ca 55 | 0.0027 0.0030 −0.0196 | 1.02 | 4.261 | 11 |
| 346 | Ca 56 | −0.0200 −0.0000 −0.0000 | 1.15 | 5.769 | 11 |
| 347 | Ca 56 | 0.0042 −0.0195 0.0000 | 0.79 | 3.963 | 10 |
| 348 | Ca 56 | 0.0027 0.0030 −0.0196 | 0.81 | 4.867 | 10 |
| 349 | Ca 57 | −0.0200 −0.0000 −0.0000 | 0.88 | 4.682 | 11 |
| 350 | Ca 57 | 0.0042 −0.0195 0.0000 | 1.06 | 5.070 | 10 |
| 351 | Ca 57 | 0.0027 0.0030 −0.0196 | 0.99 | 4.677 | 11 |
| 352 | Ca 58 | −0.0200 −0.0000 −0.0000 | 1.07 | 5.556 | 10 |
| 353 | Ca 58 | 0.0042 −0.0195 0.0000 | 1.60 | 7.685 | 10 |
| 354 | Ca 58 | 0.0027 0.0030 −0.0196 | 1.18 | 5.956 | 11 |
| 355 | Ca 59 | −0.0200 −0.0000 −0.0000 | 1.19 | 5.587 | 11 |
| 356 | Ca 59 | 0.0042 −0.0195 0.0000 | 1.50 | 6.441 | 10 |
| 357 | Ca 59 | 0.0027 0.0030 −0.0196 | 0.68 | 4.677 | 10 |
| 358 | Ca 60 | −0.0200 −0.0000 −0.0000 | 1.55 | 7.523 | 11 |
| 359 | Ca 60 | 0.0042 −0.0195 0.0000 | 0.86 | 4.737 | 11 |
| 360 | Ca 60 | 0.0027 0.0030 −0.0196 | 0.68 | 4.258 | 10 |

## The run that the report quotes

```
DAV:   5    -0.607771668737E+03    0.69523E-04   -0.30147E-03  3180   0.242E-01    0.206E-01
DAV:   6    -0.607771693526E+03   -0.24789E-04   -0.88040E-04  3435   0.101E-01    0.153E-01
DAV:   7    -0.607771682800E+03    0.10726E-04   -0.21760E-04  3225   0.588E-02    0.658E-02
DAV:   8    -0.607771702823E+03   -0.20023E-04   -0.81934E-05  3435   0.265E-02    0.246E-02
DAV:   9    -0.607771693681E+03    0.91417E-05   -0.20972E-05  2955   0.202E-02    0.161E-02
DAV:  10    -0.607771695655E+03   -0.19739E-05   -0.51471E-06  2250   0.704E-03    0.340E-03
DAV:  11    -0.607771696375E+03   -0.71935E-06   -0.89371E-07  1740   0.646E-03
   1 F= -.60777170E+03 E0= -.60777170E+03  d E =-.888255E-11
```

```
  FREE ENERGIE OF THE ION-ELECTRON SYSTEM (eV)
  ---------------------------------------------------
  free  energy   TOTEN  =      -607.77169637 eV

  energy  without entropy=     -607.77169637  energy(sigma->0) =     -607.77169637
 POSITION                                       TOTAL-FORCE (eV/Angst)
 -----------------------------------------------------------------------------------
      2.51854      1.56550     14.63756         0.010181      0.010452      0.002733
      3.46720      9.48659      0.23620        -0.009589      0.000323     -0.006659
     -1.26874      8.52186      0.50127         0.013600      0.008990     -0.013405
     -2.22408      0.62299     14.95172        -0.016503      0.007074     -0.001102
     -0.72622      5.24642     14.98519        -0.004488      0.015380      0.000197
      2.62543      2.09422      0.10801        -0.019215     -0.152386     -0.078834
      3.06660     -1.23974     15.33403         0.004291     -0.025793     -0.008378
      1.86883      4.34205     14.95201         0.004949      0.007735      0.004648
     -1.62122     -2.14550     15.05211         0.015736     -0.050285      0.017945
     -0.68095      5.79254      0.20628         0.002465      0.007446     -0.002907
      1.97595      4.81613      0.20400         0.002569      0.016003     -0.006205
     -1.42319      7.94968     15.01614         0.130410     -0.219214      0.074219
     -2.27157      9.95012      0.84209        -0.018496      0.009292      0.008323
      4.54685     -0.98466     14.37920         0.027837      0.010039      0.002307
      5.38447      6.88951      0.80787        -0.002736     -0.014250      0.002986
      4.22310      2.08100     14.36706        -0.002374     -0.011556      0.007113
      4.30845      2.60813      0.46851        -0.047262     -0.011646     -0.017536
      1.21041      2.74839     14.38754        -0.004808     -0.016931      0.002577
      2.18891     10.67111      0.62343         0.044860      0.016552      0.031114
      0.91606      5.78088     14.40562         0.004441     -0.006903     -0.004479
      1.00131      6.24053      0.71589        -0.001236     -0.012777      0.004529
     -2.09981      6.33177     14.61138        -0.005171     -0.067710     -0.001641
      1.34246      3.18899      0.72974         0.020739     -0.047249     -0.028070
      0.05462     -1.75886     14.51716        -0.148135      0.520783     -0.033914
      4.15081     -0.91908     12.24337        -0.009244     -0.003675     -0.003699
     -2.35783     10.47015      2.94335         0.008476      0.000361     -0.000710
      4.51935      2.60804     12.27575        -0.000172      0.023624      0.004641
      4.67095      6.89987      2.87306        -0.007686     -0.013492     -0.010745
      0.59109      2.77754     12.32359        -0.000407      0.004282     -0.002174
      4.81218      3.59850      2.28041         0.002989      0.009340      0.028729
      0.66663      6.59585     12.38495        -0.011758     -0.014025      0.008822
      4.02033     -0.15250      2.67619        -0.013905     -0.017571      0.000645
     -3.17248      5.90525     12.82772         0.006654      0.007508     -0.006675
      1.14088      6.81963      2.79286        -0.001247      0.003827     -0.000524
      0.16478     -1.38237     12.41083         0.013690     -0.011316      0.028737
      1.04210      2.93994      2.87023         0.005887      0.009855      0.005224
      1.80727      8.05154      9.15135         0.005093      0.000088     -0.000398
     -2.89097      8.59548      6.08437         0.004875      0.002840      0.000738
     -0.05179      1.42454      5.99772        -0.004582     -0.001786      0.001221
     -2.05742      5.19321      6.03618         0.004269      0.005511     -0.003541
      4.64533      0.88369      9.05190        -0.005027     -0.002299     -0.000538
      3.83849      4.30427      9.14021        -0.004600     -0.004212      0.004056
      0.15209      3.65711      9.14051        -0.000187      0.001560      0.001822
      0.70263      9.41402      5.58869         0.002303     -0.000719      0.001017
      1.10563      0.08850      9.54026        -0.002513      0.001407     -0.000187
      1.60032      5.82989      6.02517         0.000230      0.001334     -0.001483
     -2.00442      7.23059      9.65033         0.001506     -0.000612     -0.001744
      3.79268      2.28563      5.49837        -0.002112     -0.003055      0.002350
     -0.73345      7.25084      4.77162         0.000757     -0.000727      0.008920
     -1.09227      0.76218     11.24678         0.000228     -0.013101      0.013101
      3.56185      6.63552      7.65507        -0.000002      0.000471     -0.001022
     -1.78961      2.85068      7.49811         0.000977     -0.000434      0.000505
      5.97347      1.66247      3.64021         0.006446      0.003989     -0.005289
     -1.21082      4.76968     11.30537         0.005402     -0.007218     -0.004031
      2.02489      0.57794      4.35986        -0.005666      0.007960      0.009395
      2.50763      2.25346     10.40447        -0.000848     -0.001376     -0.007750
      2.93648      4.78507      3.83592        -0.003486     -0.002630      0.000308
      3.17394      7.89460     11.49333        -0.001415      0.011241     -0.006435
      2.88221      8.78711      3.85512         0.004017      0.009563     -0.009214
     -0.22902      8.94097     10.80713        -0.001003      0.000114     -0.009634
 -----------------------------------------------------------------------------------
    total drift:                                0.002309     -0.000871     -0.001556
```

## Frequencies at the wave vectors that the supercell holds, in THz
